# Phonons of BaZnO2 in DFT: BaMgZnCd2O5

Calculated with VASP (r²SCAN+rVV10) and phonopy.

## The displacements

| Run | Atom | Displacement (Å) | Energy above the undisplaced cell (meV) | Restoring force over displacement (eV/Å²) | Electronic steps |
| --- | --- | --- | --- | --- | --- |
| 1 | O 1 | −0.0144 0.0099 −0.0098 | 2.50 | 8.462 | 12 |
| 2 | O 21 | −0.0144 0.0099 −0.0098 | 3.11 | 11.224 | 15 |
| 3 | O 21 | 0.0000 0.0000 −0.0200 | 3.21 | 14.058 | 12 |
| 4 | Zn 41 | −0.0144 0.0099 −0.0098 | 2.72 | 10.180 | 12 |
| 5 | Ba 61 | −0.0144 0.0099 −0.0098 | 2.18 | 7.685 | 12 |
| 6 | O 1 | 0.0144 −0.0099 0.0098 | 2.68 | 8.930 | 12 |
| 7 | Zn 41 | 0.0144 −0.0099 0.0098 | 3.06 | 10.534 | 14 |
| 8 | Ba 61 | 0.0144 −0.0099 0.0098 | 2.57 | 7.542 | 12 |
| 9 | O 21 | 0.0144 −0.0099 0.0098 | 3.10 | 11.234 | 13 |
| 10 | O 21 | 0.0000 0.0000 0.0200 | 3.21 | 14.074 | 13 |

## The run that the report quotes

```
DAV:   7    -0.113231102769E+04    0.41159E-04   -0.13732E-03  1336   0.489E-01    0.526E-02
DAV:   8    -0.113231096080E+04    0.66887E-04   -0.25162E-04  1392   0.228E-01    0.328E-02
DAV:   9    -0.113231094730E+04    0.13510E-04   -0.79741E-05  1064   0.125E-01    0.206E-02
DAV:  10    -0.113231094420E+04    0.30993E-05   -0.88785E-05  1296   0.767E-02    0.990E-03
DAV:  11    -0.113231093446E+04    0.97363E-05   -0.21399E-05   984   0.583E-02    0.677E-03
DAV:  12    -0.113231092986E+04    0.46023E-05   -0.90577E-06   776   0.185E-02    0.354E-03
DAV:  13    -0.113231093127E+04   -0.14136E-05   -0.15511E-06   600   0.194E-02
   1 F= -.11323109E+04 E0= -.11323109E+04  d E =-.211094E-17
```

```
  FREE ENERGIE OF THE ION-ELECTRON SYSTEM (eV)
  ---------------------------------------------------
  free  energy   TOTEN  =     -1132.31093127 eV

  energy  without entropy=    -1132.31093127  energy(sigma->0) =    -1132.31093127
 POSITION                                       TOTAL-FORCE (eV/Angst)
 -----------------------------------------------------------------------------------
     -5.19955      2.29388     -4.43857        -0.004674      0.017329     -0.000943
     -1.73318     -9.65610     -4.43857        -0.002672      0.014930      0.003821
     -6.93273     -3.68111    -10.35666         0.002672      0.014930      0.003821
     -5.19955      2.29388    -10.35666         0.003278      0.011566      0.000346
     -1.73318     -9.65610    -10.35666         0.014315     -0.001139      0.001982
     -6.93273     -3.68111    -16.27476        -0.014315     -0.001139      0.001982
     -3.46637     -3.68111     -4.43857        -0.003278      0.011566      0.000346
     -0.00000     -3.68111     -4.43857         0.000000      0.011228      0.001769
     -3.46637     -3.68111    -10.35666         0.004674      0.017329     -0.000943
     -0.00000     -3.68111    -10.35666         0.000000      0.017147     -0.001876
     -6.93273      3.68111    -13.31571         0.014472     -0.026499      0.002093
     -3.46637     -8.26887    -13.31571         0.003091     -0.013647      0.000505
     -0.00000     -8.26887     -1.47952        -0.000000     -0.014088      0.001918
     -6.93273      3.68111     -7.39762        -0.002678     -0.010297      0.003968
     -3.46637     -8.26887     -7.39762        -0.004799     -0.007856     -0.000806
     -0.00000     -8.26887     -7.39762        -0.000000     -0.008110     -0.001747
     -5.19955     -2.29388    -13.31571         0.004799     -0.007856     -0.000806
     -1.73318     -2.29388     -1.47952         0.002678     -0.010297      0.003968
     -5.19955     -2.29388     -7.39762        -0.003091     -0.013647      0.000505
     -1.73318     -2.29388     -7.39762        -0.014472     -0.026499      0.002093
      0.00000      0.00000     -8.85714         0.000000      0.136315     -0.281482
     -5.19955     -5.97499    -14.79523        -0.000036     -0.001133     -0.006454
     -1.73318     -5.97499     -2.95905         0.000004     -0.000381      0.001205
      0.00000      0.00000     -2.95905        -0.000000     -0.002443      0.013866
     -5.19955     -5.97499     -8.87714         0.000017      0.000541      0.001079
     -1.73318     -5.97499     -8.87714         0.000013      0.000193     -0.002662
     -6.93273      0.00000    -14.79523        -0.000013      0.000193     -0.002662
     -3.46636     -0.00000     -2.95905        -0.000017      0.000541      0.001079
     -6.93273      0.00000     -8.87714        -0.000004     -0.000381      0.001205
     -3.46636     -0.00000     -8.87714         0.000036     -0.001133     -0.006454
      0.00000      0.00000      0.00000         0.000000      0.007694      0.042440
     -5.19955     -5.97499     -5.91809        -0.004802     -0.000825      0.002830
     -1.73318     -5.97499     -5.91809        -0.000919     -0.000167      0.000682
      0.00000      0.00000     -5.91809         0.000000      0.007970      0.043747
     -5.19955     -5.97499    -11.83619         0.004817     -0.000848      0.002798
     -1.73318     -5.97499    -11.83619         0.000942     -0.000125      0.000744
     -6.93273      0.00000     -5.91809        -0.000942     -0.000125      0.000744
     -3.46636     -0.00000     -5.91809        -0.004817     -0.000848      0.002798
     -6.93273      0.00000    -11.83619         0.000919     -0.000167      0.000682
     -3.46636     -0.00000    -11.83619         0.004802     -0.000825      0.002830
     -5.19955     -7.26577    -13.31571        -0.005850      0.011922      0.001579
     -1.73318     -7.26577     -1.47952        -0.000960      0.013561     -0.001170
     -6.93273     -1.29078     -7.39762         0.000960      0.013561     -0.001170
     -5.19955     -7.26577     -7.39762         0.002908      0.012568     -0.002225
     -1.73318     -7.26577     -7.39762         0.000616      0.011723      0.000735
     -6.93273     -1.29078    -13.31571        -0.000616      0.011723      0.000735
     -3.46637     -1.29078    -13.31571        -0.002908      0.012568     -0.002225
     -0.00000     -1.29078     -1.47952         0.000000      0.007575     -0.009560
     -3.46637     -1.29078     -7.39762         0.005850      0.011922      0.001579
     -0.00000     -1.29078     -7.39762        -0.000000     -0.048727      0.073951
     -6.93273      1.29078    -16.27476         0.000830     -0.014744      0.001078
     -3.46636      1.29078     -4.43857         0.003280     -0.014024     -0.001734
     -0.00000    -10.65920     -4.43857        -0.000000     -0.019101     -0.009049
     -6.93273      1.29078    -10.35666        -0.000768     -0.012923     -0.000838
     -3.46636      1.29078    -10.35666        -0.005517     -0.014663      0.001989
     -0.00000    -10.65920    -10.35666        -0.000000     -0.067758      0.068118
     -5.19955     -4.68421     -4.43857         0.005517     -0.014663      0.001989
     -1.73318     -4.68421     -4.43857         0.000768     -0.012923     -0.000838
     -5.19955     -4.68421    -10.35666        -0.003280     -0.014024     -0.001734
     -1.73318     -4.68421    -10.35666        -0.000830     -0.014744      0.001078
     -6.93273      4.45729    -16.27476        -0.001187      0.021200      0.015593
     -3.46637     -7.49268     -4.43857         0.003254      0.021444     -0.000060
     -0.00000     -7.49268     -4.43857         0.000000      0.020563     -0.001543
     -6.93273      4.45729    -10.35666        -0.003817      0.024912     -0.006807
     -3.46637     -7.49268    -10.35666        -0.002713      0.024174      0.000308
     -0.00000     -7.49268    -10.35666         0.000000      0.027628      0.001957
     -5.19955     -1.51770     -4.43857         0.002713      0.024174      0.000308
     -1.73318     -1.51770     -4.43857         0.003817      0.024912     -0.006807
     -5.19955     -1.51770    -10.35666        -0.003254      0.021444     -0.000060
     -1.73318     -1.51770    -10.35666         0.001187      0.021200      0.015593
     -5.19955      1.51770    -13.31571        -0.002702     -0.020070      0.000184
     -1.73318    -10.43228     -1.47952        -0.003784     -0.019330     -0.006954
     -6.93273     -4.45729     -7.39762         0.003784     -0.019330     -0.006954
     -5.19955      1.51770     -7.39762         0.003259     -0.022740     -0.000145
     -1.73318    -10.43228     -7.39762        -0.001741     -0.022528      0.015942
     -6.93273     -4.45729    -13.31571         0.001741     -0.022528      0.015942
     -3.46637     -4.45729    -13.31571        -0.003259     -0.022740     -0.000145
     -0.00000     -4.45729     -1.47952        -0.000000     -0.023546     -0.001671
     -3.46637     -4.45729     -7.39762         0.002702     -0.020070      0.000184
     -0.00000     -4.45729     -7.39762        -0.000000     -0.016598      0.001836
 -----------------------------------------------------------------------------------
    total drift:                                0.000030     -0.000874      0.000943
```

## Frequencies at the wave vectors that the supercell holds, in THz

(−0.200, 0.000, 0.400): 1.50 2.42 2.65 2.93 3.33 3.51 3.74 4.31 4.63 4.72 4.82 6.31 6.54 6.64 7.40 7.40 7.48 10.07 10.48 12.73 13.88 14.16 15.62 19.64

(0.400, 0.000, 0.200): 2.13 2.31 2.47 2.83 4.03 4.15 4.71 5.08 5.16 5.56 5.61 6.05 6.69 6.90 6.90 8.04 8.81 9.68 10.60 11.22 14.07 15.55 15.72 19.21

(−0.400, 0.500, 0.300): 2.22 2.22 2.74 2.74 4.12 4.12 4.61 4.61 5.25 5.25 6.02 6.02 6.83 6.83 7.89 7.89 8.91 8.91 11.07 11.07 14.39 14.39 18.03 18.03

(−0.200, 0.500, −0.100): 2.27 2.27 2.50 2.50 3.38 3.38 4.07 4.07 4.51 4.51 6.23 6.23 6.58 6.58 7.56 7.56 9.70 9.70 10.89 10.89 13.67 13.67 18.48 18.48

(0.000, 0.500, 0.500): 2.28 2.28 2.56 2.56 3.22 3.22 3.32 3.32 4.68 4.68 5.95 5.95 6.42 6.42 6.66 6.66 9.24 9.24 12.32 12.32 12.50 12.50 18.43 18.43

Further known sources of error: the mesh of k-points or wave vectors.
